# The removal of one atom for F1-1: KRbAgSn3F9

Its self-consistent runs, the preliminary ones and those for corrections included. Energies and band edges depend on the cutoff and k-points, and different programs and functionals share no zero
| Program | Functional | Cutoff (eV) | Cell | Å³/atom | k-points | Energy (eV) | Pressure (GPa) | Largest force (eV/Å) |
| --- | --- | --- | --- | --- | --- | --- | --- | --- |
| VASP | r2scan+rvv10 | 600 | Rb2K1Ag2Sn6F18 | 19.135 | 6 | −344.05079 | 0.061 | 0.2802 |
| VASP | r2scan+rvv10 (spin) | 600 | Rb2K1Ag2Sn6F18 | 19.135 | 6 | −344.08068 | 0.034 | 0.3262 |
| VASP | r2scan+rvv10 (spin) | 600 | Rb2K1Ag2Sn6F18 | 19.135 | 6 | −344.08068 | 0.037 | 0.3261 |
| VASP | r2scan+rvv10 (spin) | 600 | Rb2K1Ag2Sn6F18 | 17.914 | 6 | −344.56839 | −0.055 | 0.2260 |
| VASP | r2scan+rvv10 (spin) | 600 | Rb2K1Ag2Sn6F18 | 17.834 | 6 | −344.59630 | 0.010 | 0.0289 |
| VASP | r2scan+rvv10 (spin) | 600 | Rb2K1Ag2Sn6F18 | 17.852 | 6 | −344.59652 | 0.010 | 0.0195 |
| VASP | r2scan+rvv10 | 600 | Rb2K1Ag2Sn6F18 | 18.854 | 6 | −344.06758 | −0.375 | 0.3835 |
| VASP | r2scan+rvv10 (spin) | 600 | Rb2K1Ag2Sn6F18 | 18.854 | 6 | −344.06758 | −0.367 | 0.3844 |
| VASP | r2scan+rvv10 (spin) | 600 | Rb2K1Ag2Sn6F18 | 18.854 | 6 | −344.06758 | −0.365 | 0.3842 |
| VASP | r2scan+rvv10 | 600 | Rb2K1Ag2Sn6F18 | 17.817 | 6 | −344.54738 | −0.106 | 0.1291 |
| VASP | r2scan+rvv10 | 600 | Rb2K1Ag2Sn6F18 | 17.861 | 6 | −344.56101 | −0.012 | 0.0316 |
| VASP | r2scan+rvv10 | 600 | Rb2K1Ag2Sn6F18 | 17.835 | 6 | −344.59694 | −0.017 | 0.0164 |
| VASP | r2scan+rvv10 (spin) | 600 | Rb2K1Ag2Sn6F18 | 17.874 | 6 | −344.59612 | 0.001 | 0.0291 |
| VASP | r2scan+rvv10 (spin) | 600 | Rb2K1Ag2Sn6F18 | 17.840 | 6 | −344.59675 | 0.036 | 0.0282 |
| VASP | r2scan+rvv10 | 600 | Rb2K1Ag2Sn6F18 | 17.840 | 6 | −344.59728 | 0.000 | 0.0041 |
| VASP | r2scan+rvv10 | 600 | Rb2K1Ag2Sn6F18 | 17.840 | 14 | −344.56348 | 0.034 | 0.0304 |
| VASP | r2scan+rvv10 | 600 | Rb2K2Ag2Sn6F18 | 18.244 | 6 | −357.45337 | −0.010 | 0.0144 |
| VASP | r2scan+rvv10 | 600 | Rb2K2Ag2Sn6F18 | 18.244 | 14 | −357.45172 | −0.032 | 0.0146 |
| VASP | r2scan+rvv10 | 600 | Rb2K2Ag2Sn6F18 | 18.278 | 6 | −357.45309 | 0.007 | 0.0254 |
| VASP | r2scan+rvv10 | 600 | Rb2K2Ag2Sn6F18 | 18.278 | 14 | −357.45127 | −0.071 | 0.0236 |
